# Thermal conductivity of the lattice: In4TeCl16, polymorph S4

The nominal charges in In4TeCl16 are In +3, Te +4 and Cl -1.

Thermal conductivity of the lattice of polymorph S4, from three-phonon and isotope scattering in the learned potential (phono3py, relaxation times, with the terms between branches)
| T (K) | Mean over directions (W/(m K)) | Share from coherence between branches |
| --- | --- | --- |
| 100 | 1.17 | 15% |
| 200 | 0.740 | 30% |
| 300 | 0.586 | 40% |
| 600 | 0.436 | 59% |
| 900 | 0.394 | 70% |

At 300 K, in W/(m K)
| Mean | Error bar | Along a | Along b | Along c | Mean with 30 nm grains |
| --- | --- | --- | --- | --- | --- |
| 0.59 | ±0.07 | 0.841 | 0.741 | 0.183 | 0.539 |

Sources of the error bar of S4, added in quadrature
| Source | Arithmetic | Change (W/(m K)) |
| --- | --- | --- |
| Mesh | 0.592 − 0.586 | 0.006 |
| Range of the constants | 0.527 − 0.592 | −0.065 |

Diffusivity κ/C and effusivity √(κC) of S4, from the mean conductivity and the harmonic heat capacity
| T (K) | κ (W/(m K)) | C (MJ/(m³ K)) | Diffusivity (mm²/s) | Effusivity (W √s/(m² K)) |
| --- | --- | --- | --- | --- |
| 100 | 1.17 | 0.889 | 1.32 | 1020 |
| 300 | 0.586 | 1.31 | 0.446 | 880 |
| 600 | 0.436 | 1.38 | 0.315 | 780 |

The modes of S4 at 300 K, with medians weighted by the heat carried as particles
| Median frequency (THz) | Speed (km/s) | Lifetime (ps) | Mean free path (nm) |
| --- | --- | --- | --- |
| 2.2 | 1.38 | 2.8 | 3.9 |

Anharmonicity of S4
| T (K) | Width ÷ frequency, capped at 100%, mean by heat capacity | Heat capacity in overdamped modes | Anharmonic share of the rms force |
| --- | --- | --- | --- |
| 100 | 2.3% | 0.0% | 22% |
| 300 | 6.4% | 0.0% | 41% |
| 600 | 12.5% | 0.1% | 48% |

Limits and warnings
The bar is the mean's alone, and covers the mesh and the range of the third-order constants, but those constants weren't tested against DFT for S4. It doesn't cover the harmonic supercell's size, four-phonon scattering, the shift of frequencies with temperature or defects, which may matter more.
The formula for the coherence counts beating within one layer, chain or molecular unit as flow, even where no force joins that unit to the next. So it can overstate the conductivity across weak bonds, and with it the mean, which the bar doesn't cover.
With the force constants interpolated between the supercell's own wave vectors, S4 has imaginary modes down to 0.14i THz, which are left out of any sum that meets them. At q = (0, 0, −1/2) in the conventional cell's reciprocal axes, interpolation gives 0.14i THz, and a supercell that holds that wave vector gives 0.23 THz. So that mode is an artefact of the interpolation.
In S4 41% of the rms force at 300 K isn't harmonic, so its values at that temperature and above are rough.
No separate long-range electric term is added to the phonons, so the splitting of longitudinal from transverse optical modes is missing at Γ and rough near it.
The values are for a perfect crystal, and assume that the phase survives at each temperature.

Wall time and hardware
The test of anharmonicity, the third-order constants and phono3py's three runs, in the learned potential, for S4 (42 atoms in the cell): 1,341 s on one H100 and 20 CPU cores, both shared with up to five other calculations.




Further known sources of error: the Lorentzian lines, which overstate the terms between branches.